# A search for the first reaction for F1-1: BaMgZnCd2O5

Its self-consistent runs, the preliminary ones and those for corrections included. Energies and band edges depend on the cutoff and k-points, and different programs and functionals share no zero
| Program | Functional | Cutoff (eV) | Cell | Å³/atom | k-points | Energy (eV) | Pressure (GPa) | Largest force (eV/Å) |
| --- | --- | --- | --- | --- | --- | --- | --- | --- |
| VASP | r2scan+rvv10 (spin) | 500 | Cd1O1 | 13.003 | 16 | −28.12849 |  | 0.0000 |
| VASP | r2scan+rvv10 | 600 | Cd1O1 | 12.897 | 35 | −28.12960 | −0.056 | 0.0000 |
| VASP | r2scan+rvv10 (spin) | 500 | Cd1O1 | 12.897 | 29 | −28.13166 |  | 0.0000 |
| VASP | r2scan+rvv10 | 500 | Cd1O1 | 12.897 | 29 | −28.13166 |  | 0.0000 |
| VASP | r2scan+rvv10 | 600 | Cd1O1 | 12.897 | 145 | −28.12978 | −0.031 | 0.0000 |
| VASP | r2scan+rvv10 (spin) | 500 | Mg1O1 | 9.263 | 16 | −15.89598 |  | 0.0000 |
| VASP | r2scan+rvv10 | 600 | Mg1O1 | 9.173 | 16 | −15.89379 | 0.041 | 0.0000 |
| VASP | r2scan+rvv10 | 600 | Mg1O1 | 9.173 | 47 | −15.89402 | 0.042 | 0.0000 |
| VASP | r2scan+rvv10 (spin) | 500 | Ba3Zn3O6 | 16.781 | 7 | −169.81212 |  | 0.0660 |
| VASP | r2scan+rvv10 | 600 | Ba3Zn3O6 | 16.633 | 6 | −169.81288 | −0.020 | 0.0132 |
| VASP | r2scan+rvv10 | 600 | Ba3Zn3O6 | 16.633 | 19 | −169.81698 | −0.026 | 0.0138 |
| VASP | r2scan+rvv10 | 600 | C1O2 | 650.000 | 1 | −25.19197 | −0.000 | 0.0064 |
| VASP | r2scan+rvv10 | 600 | C1O2 | 650.000 | 1 | −25.19195 | −0.000 | 0.0064 |
| VASP | r2scan+rvv10 (spin) | 500 | C4O8 | 17.268 | 4 | −101.83379 |  | 0.3835 |
| VASP | r2scan+rvv10 | 600 | C4O8 | 13.412 | 4 | −102.13509 | −0.075 | 0.0238 |
| VASP | r2scan+rvv10 | 600 | C4O8 | 13.446 | 4 | −102.13466 | −0.008 | 0.0006 |
| VASP | r2scan+rvv10 | 600 | C4O8 | 13.446 | 15 | −102.13500 | −0.185 | 0.0004 |
| VASP | r2scan+rvv10 (spin) | 500 | C4O8 | 14.733 | 6 | −102.00402 |  | 0.3249 |
| VASP | r2scan+rvv10 | 600 | C4O8 | 13.441 | 4 | −102.13432 | −0.038 | 0.0099 |
| VASP | r2scan+rvv10 | 600 | C4O8 | 13.441 | 15 | −102.13514 | −0.208 | 0.0097 |
| VASP | r2scan+rvv10 (spin) | 500 | C2O4 | 14.759 | 18 | −50.96311 |  | 0.3321 |
| VASP | r2scan+rvv10 | 600 | C2O4 | 13.429 | 15 | −51.01568 | −0.078 | 0.0307 |
| VASP | r2scan+rvv10 | 600 | C2O4 | 13.429 | 60 | −51.01582 | −0.232 | 0.0301 |
| VASP | r2scan+rvv10 (spin) | 500 | Zn2O2 | 11.788 | 21 | −35.15906 |  | 0.0176 |
| VASP | r2scan+rvv10 | 600 | Zn2O2 | 11.757 | 10 | −35.15202 | −0.087 | 0.0009 |
| VASP | r2scan+rvv10 | 600 | Zn2O2 | 11.757 | 48 | −35.15797 | −0.015 | 0.0007 |
| VASP | r2scan+rvv10 (spin) | 500 | Ba4C4O12 | 15.212 | 8 | −267.80376 |  | 0.1223 |
| VASP | r2scan+rvv10 | 600 | Ba4C4O12 | 14.936 | 6 | −267.88063 | 0.029 | 0.0149 |
| VASP | r2scan+rvv10 | 600 | Ba4C4O12 | 14.936 | 20 | −267.88133 | −0.065 | 0.0159 |
| VASP | r2scan+rvv10 (spin) | 500 | Mg31Zn1O32 | 9.289 | 4 | −510.14192 |  | 0.0697 |
| VASP | r2scan+rvv10 | 600 | Mg31Zn1O32 | 9.190 | 4 | −510.17257 | 0.064 | 0.0024 |
| VASP | r2scan+rvv10 | 600 | Mg31Zn1O32 | 9.190 | 6 | −510.17425 | 0.020 | 0.0025 |
| VASP | r2scan+rvv10 (spin) | 500 | Ba1Zn2O3 | 13.261 | 18 | −74.16873 |  | 0.0431 |
| VASP | r2scan+rvv10 | 600 | Ba1Zn2O3 | 13.163 | 15 | −74.16369 | −0.024 | 0.0113 |
| VASP | r2scan+rvv10 | 600 | Ba1Zn2O3 | 13.163 | 48 | −74.16562 | −0.027 | 0.0098 |
| VASP | r2scan+rvv10 (spin) | 500 | Ba8Zn4O12 | 17.399 | 6 | −382.39404 |  | 0.0990 |
| VASP | r2scan+rvv10 | 600 | Ba8Zn4O12 | 17.186 | 6 | −382.40817 | −0.005 | 0.0104 |
| VASP | r2scan+rvv10 | 600 | Ba8Zn4O12 | 17.186 | 22 | −382.41396 | −0.021 | 0.0098 |
| VASP | r2scan+rvv10 (spin) | 500 | Mg15Zn1O16 | 9.302 | 6 | −255.84457 |  | 0.0774 |
| VASP | r2scan+rvv10 | 600 | Mg15Zn1O16 | 9.207 | 6 | −255.85783 | 0.028 | 0.0019 |
| VASP | r2scan+rvv10 | 600 | Mg15Zn1O16 | 9.207 | 15 | −255.85913 | −0.015 | 0.0025 |
